# Thermal expansion and heat capacity: Fr5Hg, polymorph S5

Fr5Hg is treated as an alloy, with no charges.

Thermal expansion and heat capacity of polymorph S5, from harmonic phonons in PET-MAD
| T (K) | Heat capacity at a fixed cell (J/(K mol of atoms)) | Vibrational entropy (J/(K mol of atoms)) |
| --- | --- | --- |
| 50 | 21.99 | 25.64 |
| 100 | 24.09 | 41.76 |
| 150 | 24.52 | 51.62 |
| 200 | 24.68 | 58.70 |
| 250 | 24.75 | 64.22 |
| 300 | 24.79 | 68.73 |
| 350 | 24.81 | 72.55 |
| 400 | 24.83 | 75.87 |
| 450 | 24.84 | 78.79 |
| 500 | 24.85 | 81.41 |
| 600 | 24.86 | 85.94 |
| 700 | 24.86 | 89.77 |
| 800 | 24.87 | 93.09 |
| 900 | 24.87 | 96.02 |
| 1000 | 24.87 | 98.64 |

Limits and warnings
Polymorph S5's thermal expansion couldn't be calculated. To first order, warming to 300 K would strain it by 0.0% in the mean and 9.4% along one direction, and that theory is used only up to 1.7% and 3%. On the 22×6×2 mesh that gives the expansion, which can miss softer modes between its points, its lowest interpolated branch reaches 0.17i THz, and so soft a branch can make the strains from warming far too large.
For these phonons DFT's structure of S5 was relaxed afresh in PET-MAD, which changed it by 11.3% in volume and up to 0.65 Å in an atom's place. The phonons are those of the result, which can differ from the search's structure too.
With the force constants interpolated between the supercell's own wave vectors, S5 has imaginary modes down to 0.18i THz, which are left out of any sum that meets them. At q = (−1/3, −1/12, −1/4) in the conventional cell's reciprocal axes, interpolation gives 0.17i THz, and a supercell that holds that wave vector gives 0.44 THz. So that mode is an artefact of the interpolation.
In S5 52% of the rms force at 100 K isn't harmonic, so its values at that temperature and above are rough.
Values above room temperature assume that the phase survives. The electrons' heat capacity is left out.

Potential
The potential here is PET-MAD (pet-mad-s v1.6.0), an open one that learned r²SCAN and covers these elements. It has no spin–orbit coupling, and no bar covers that. Fr is given a mass of 223.02, and the heat and damage of radioactive decay are left out.

Wall time and hardware
The relaxation and the phonons at rest, under strain and at each volume, with their tests, in PET-MAD, for S5 (48 atoms in the cell): 752 s on 60 CPU cores, of which the potential used 32.
